# Excerpts of the DFT runs: La2CeZn3Pb3Br21

Calculated with VASP (r²SCAN+rVV10).

The nominal charges in La2CeZn3Pb3Br21 are La +3, Ce +3, Zn +2, Pb +2 and Br -1.

VASP, the last line of OSZICAR for every state that had DFT:
polymorph F1, state F1-1, 60 atoms: 1 F= -.12010373E+04 E0= -.12010373E+04  d E =-.664864-107  mag=     2.0000
    E0 / atoms = -1201.03730 / 60 = -20.01729 eV
polymorph F2, state F2-167, 60 atoms: 1 F= -.12009724E+04 E0= -.12009724E+04  d E =-.197820E-73  mag=     2.0000
    E0 / atoms = -1200.97240 / 60 = -20.01621 eV
polymorph F2, state S5, 60 atoms: 1 F= -.12009704E+04 E0= -.12009704E+04  d E =-.765402E-12  mag=     2.0000
    E0 / atoms = -1200.97040 / 60 = -20.01617 eV
polymorph F2, state F2-20, 60 atoms: 1 F= -.12009543E+04 E0= -.12009543E+04  d E =-.937136E-11  mag=     2.0000
    E0 / atoms = -1200.95430 / 60 = -20.01591 eV
polymorph F3, state F3-1, 60 atoms: 1 F= -.12009499E+04 E0= -.12009499E+04  d E =-.177932E-11  mag=     2.0000
    E0 / atoms = -1200.94990 / 60 = -20.01583 eV
polymorph F1, state F1-20, 60 atoms: 1 F= -.12009039E+04 E0= -.12009039E+04  d E =-.784609E-11  mag=     2.0000
    E0 / atoms = -1200.90390 / 60 = -20.01506 eV
polymorph S556, state S556, 60 atoms: 1 F= -.12008081E+04 E0= -.12008081E+04  d E =-.840037E-83  mag=     2.0005
    E0 / atoms = -1200.80810 / 60 = -20.01347 eV
polymorph S445, state S445, 60 atoms: 1 F= -.12008052E+04 E0= -.12008052E+04  d E =-.630980E-24  mag=     1.9997
    E0 / atoms = -1200.80520 / 60 = -20.01342 eV
polymorph F3, state F3-46, 60 atoms: 1 F= -.12007967E+04 E0= -.12007967E+04  d E =-.567238E-51  mag=     0.0340
    E0 / atoms = -1200.79670 / 60 = -20.01328 eV
polymorph S432, state S432, 60 atoms: 1 F= -.12007968E+04 E0= -.12007968E+04  d E =-.117940E-11  mag=     2.0000
    E0 / atoms = -1200.79680 / 60 = -20.01328 eV
polymorph S448, state S448, 60 atoms: 1 F= -.12007955E+04 E0= -.12007955E+04  d E =-.270939E-09  mag=     2.0000
    E0 / atoms = -1200.79550 / 60 = -20.01326 eV
polymorph S335, state S335, 60 atoms: 1 F= -.12007934E+04 E0= -.12007934E+04  d E =-.384016E-50  mag=     2.0000
    E0 / atoms = -1200.79340 / 60 = -20.01322 eV
polymorph F2, state F2-417, 60 atoms: 1 F= -.12007728E+04 E0= -.12007728E+04  d E =-.144400E-18  mag=     2.0000
    E0 / atoms = -1200.77280 / 60 = -20.01288 eV
polymorph S432, state S433, 60 atoms: 1 F= -.12007602E+04 E0= -.12007602E+04  d E =-.773569E-90  mag=    -0.0004
    E0 / atoms = -1200.76020 / 60 = -20.01267 eV
polymorph F1, state F1-176, 60 atoms: 1 F= -.12007594E+04 E0= -.12007594E+04  d E =-.111528-106  mag=     2.0000
    E0 / atoms = -1200.75940 / 60 = -20.01266 eV
polymorph S442, state S442, 60 atoms: 1 F= -.12007552E+04 E0= -.12007552E+04  d E =-.705835E-08  mag=     2.0000
    E0 / atoms = -1200.75520 / 60 = -20.01259 eV
polymorph S375, state S375, 60 atoms: 1 F= -.12007134E+04 E0= -.12007134E+04  d E =-.816550E-72  mag=     2.0000
    E0 / atoms = -1200.71340 / 60 = -20.01189 eV
polymorph S375, state S391, 60 atoms: 1 F= -.12007093E+04 E0= -.12007093E+04  d E =-.123058E-75  mag=     2.0000
    E0 / atoms = -1200.70930 / 60 = -20.01182 eV
polymorph F3, state F3-228, 60 atoms: 1 F= -.12006813E+04 E0= -.12006813E+04  d E =-.475475E-14  mag=     2.0000
    E0 / atoms = -1200.68130 / 60 = -20.01135 eV
polymorph F1, state F1-512, 60 atoms: 1 F= -.12006749E+04 E0= -.12006749E+04  d E =-.206354E-10  mag=     2.0000
    E0 / atoms = -1200.67490 / 60 = -20.01125 eV
polymorph F3, state F3-514, 60 atoms: 1 F= -.12005005E+04 E0= -.12005005E+04  d E =-.238219E-16  mag=     2.0000
    E0 / atoms = -1200.50050 / 60 = -20.00834 eV
polymorph S1218, state S1218, 60 atoms: 1 F= -.12002682E+04 E0= -.12002682E+04  d E =-.880398-131  mag=     2.0000
    E0 / atoms = -1200.26820 / 60 = -20.00447 eV
polymorph F1, state F1-SQS, 60 atoms: 1 F= -.12000784E+04 E0= -.12000784E+04  d E =-.559013E-14  mag=     1.9838
    E0 / atoms = -1200.07840 / 60 = -20.00131 eV
The same for the competing phases that are in no reaction up to 1200 K:
Br3Ce (a lone molecule), 4 atoms: 1 F= -.75140446E+02 E0= -.75140446E+02  d E =-.434771E-14  mag=     1.0000
    E0 / atoms = -75.14045 / 4 = -18.78511 eV
Br3La (a lone molecule), 4 atoms: 1 F= -.74415628E+02 E0= -.74415628E+02  d E =-.441985E-20
    E0 / atoms = -74.41563 / 4 = -18.60391 eV

VASP's OSZICAR for state F1-1:
       N       E                     dE             d eps       ncg     rms          rms(c)
DAV:   1     0.762722734737E+04    0.76272E+04   -0.21587E+05 15816   0.324E+03
DAV:   2     0.234481669677E+04   -0.52824E+04   -0.46479E+04 13260   0.888E+02
DAV:   3    -0.219894165764E+03   -0.25647E+04   -0.23416E+04 15624   0.473E+02
DAV:   4    -0.106177819694E+04   -0.84188E+03   -0.77845E+03 19260   0.309E+02
DAV:   5    -0.126081843647E+04   -0.19904E+03   -0.17234E+03 21108   0.161E+02
DAV:   6    -0.130294715428E+04   -0.42129E+02   -0.40623E+02 21120   0.725E+01    0.642E+01
DAV:   7    -0.119865502033E+04    0.10429E+03   -0.14335E+02 18072   0.840E+01    0.444E+01
DAV:   8    -0.120071550223E+04   -0.20605E+01   -0.76830E+01 20724   0.385E+01    0.247E+01
DAV:   9    -0.119969637403E+04    0.10191E+01   -0.21765E+01 20892   0.205E+01    0.119E+01
DAV:  10    -0.120042742219E+04   -0.73105E+00   -0.55162E+00 20928   0.118E+01    0.854E+00
DAV:  11    -0.120072358528E+04   -0.29616E+00   -0.16557E+00 21120   0.686E+00    0.611E+00
DAV:  12    -0.120091280435E+04   -0.18922E+00   -0.10115E+00 20424   0.408E+00    0.391E+00
DAV:  13    -0.120101793503E+04   -0.10513E+00   -0.93970E-01 21000   0.268E+00    0.283E+00
DAV:  14    -0.120103622229E+04   -0.18287E-01   -0.25680E-01 20916   0.162E+00    0.251E+00
DAV:  15    -0.120102986371E+04    0.63586E-02   -0.18822E-01 21000   0.971E-01    0.193E+00
DAV:  16    -0.120101880973E+04    0.11054E-01   -0.14395E-01 20964   0.706E-01    0.123E+00
DAV:  17    -0.120101976746E+04   -0.95773E-03   -0.10487E-01 20880   0.632E-01    0.638E-01
DAV:  18    -0.120102460392E+04   -0.48365E-02   -0.19515E-02 20964   0.381E-01    0.497E-01
DAV:  19    -0.120102761615E+04   -0.30122E-02   -0.11738E-02 20256   0.280E-01    0.360E-01
DAV:  20    -0.120102851835E+04   -0.90220E-03   -0.70909E-03 20532   0.194E-01    0.259E-01
DAV:  21    -0.120102947032E+04   -0.95197E-03   -0.88285E-03 18948   0.184E-01    0.243E-01
DAV:  22    -0.120102988350E+04   -0.41318E-03   -0.24714E-03 18300   0.132E-01    0.199E-01
DAV:  23    -0.120103028756E+04   -0.40406E-03   -0.66796E-04 11184   0.828E-02    0.158E-01
DAV:  24    -0.120103066795E+04   -0.38039E-03   -0.14061E-03 11952   0.739E-02    0.113E-01
DAV:  25    -0.120103096704E+04   -0.29909E-03   -0.10482E-03 11676   0.710E-02    0.871E-02
DAV:  26    -0.120103123414E+04   -0.26710E-03   -0.74164E-04 10920   0.609E-02    0.761E-02
DAV:  27    -0.120103142495E+04   -0.19081E-03   -0.39122E-04  9864   0.541E-02    0.725E-02
DAV:  28    -0.120103169785E+04   -0.27290E-03   -0.70246E-04  9876   0.538E-02    0.700E-02
DAV:  29    -0.120103195516E+04   -0.25731E-03   -0.65932E-04  9612   0.543E-02    0.685E-02
DAV:  30    -0.120103261049E+04   -0.65533E-03   -0.53140E-03 15084   0.888E-02    0.683E-02
DAV:  31    -0.120103295162E+04   -0.34113E-03   -0.11992E-03 10656   0.618E-02    0.653E-02
DAV:  32    -0.120103344494E+04   -0.49332E-03   -0.34598E-03 11112   0.675E-02    0.630E-02
DAV:  33    -0.120103379455E+04   -0.34961E-03   -0.16856E-03 11184   0.647E-02    0.608E-02
DAV:  34    -0.120103401793E+04   -0.22338E-03   -0.74220E-04 10008   0.494E-02    0.593E-02
DAV:  35    -0.120103440129E+04   -0.38336E-03   -0.27400E-03 10644   0.641E-02    0.578E-02
DAV:  36    -0.120103468867E+04   -0.28737E-03   -0.14822E-03 10836   0.596E-02    0.565E-02
DAV:  37    -0.120103497501E+04   -0.28635E-03   -0.17006E-03  9972   0.524E-02    0.559E-02
DAV:  38    -0.120103507076E+04   -0.95742E-04   -0.18869E-04  8976   0.415E-02    0.551E-02
DAV:  39    -0.120103511497E+04   -0.44215E-04   -0.65335E-05  7884   0.361E-02    0.544E-02
DAV:  40    -0.120103533661E+04   -0.22163E-03   -0.11269E-03  8712   0.469E-02    0.521E-02
DAV:  41    -0.120103571439E+04   -0.37779E-03   -0.44945E-03 13044   0.739E-02    0.504E-02
DAV:  42    -0.120103603196E+04   -0.31757E-03   -0.27922E-03 11340   0.679E-02    0.468E-02
DAV:  43    -0.120103633910E+04   -0.30714E-03   -0.35916E-03 11148   0.629E-02    0.469E-02
DAV:  44    -0.120103657900E+04   -0.23990E-03   -0.14455E-03  9696   0.504E-02    0.457E-02
DAV:  45    -0.120103670955E+04   -0.13055E-03   -0.59111E-04  8964   0.443E-02    0.453E-02
DAV:  46    -0.120103686598E+04   -0.15643E-03   -0.11874E-03  8892   0.482E-02    0.433E-02
DAV:  47    -0.120103717553E+04   -0.30955E-03   -0.57040E-03 13176   0.726E-02    0.435E-02
DAV:  48    -0.120103733257E+04   -0.15704E-03   -0.87301E-04  9984   0.551E-02    0.434E-02
DAV:  49    -0.120103734981E+04   -0.17242E-04   -0.86143E-05  8136   0.353E-02
   1 F= -.12010373E+04 E0= -.12010373E+04  d E =-.664864-107  mag=     2.0000

VASP's OUTCAR for state F1-1, positions and forces, with the atoms in the order Zn Zn Zn Zn Zn Zn Br Br Br Br Br Br Br Br Br Br Br Br Br Br Br Br Br Br Br Br Br Br Br Br Br Br Br Br Br Br Br Br Br Br Br Br Br Br Br Br Br Br La La La La Ce Ce Pb Pb Pb Pb Pb Pb:
 POSITION                                       TOTAL-FORCE (eV/Angst)
 -----------------------------------------------------------------------------------
     10.85996     13.96003      9.98297        -0.004319      0.011278      0.001729
      5.92268     12.90737     11.22997        -0.005261      0.008573      0.001030
      1.59367      5.93550      0.52347        -0.009633      0.004742     -0.002552
      7.16362      4.87571      1.77638        -0.003336      0.004872      0.000053
      6.19411      3.83659      5.24150        -0.002875      0.001734      0.000415
     11.77561      2.79385      6.50803        -0.003895      0.004523     -0.012699
     10.75620      5.72622     11.27955         0.000201      0.007742      0.000200
     12.32371     14.53882     13.83737         0.011482     -0.010029      0.006524
      9.22655     14.35554     11.63731        -0.015388      0.002604      0.008978
      5.51936     10.51722      0.57608         0.006729      0.005683      0.010927
      2.51080     14.97424     10.07487         0.006589     -0.004595     -0.019608
     11.50574     11.57583     10.04945        -0.012548     -0.011800      0.003664
     12.97487      8.33899     12.76732         0.019616     -0.005278      0.011150
      3.97927     11.83103     12.40679         0.002881      0.001924     -0.003700
      7.68245      7.67919     10.51694        -0.006442      0.003029      0.004807
      6.89694     10.43035      3.90533         0.006257      0.005174     -0.004168
     10.56314     11.31072     13.64488        -0.013818      0.005224      0.002222
      6.96666      7.12156      2.73446         0.004533      0.003145      0.006138
      5.95959     13.39438      8.90621        -0.009901      0.006447      0.007087
      4.30868      9.83705      9.15660        -0.004581      0.001021      0.005229
      1.52789      9.89565      1.84273         0.002162      0.004116     -0.002619
      3.07236      6.50567      4.35257         0.006964     -0.010717      0.006302
     10.45764      6.33408      2.17096        -0.009243      0.002502      0.011662
     10.11111      8.44037      5.28376         0.001817     -0.003286      0.001340
      3.74974      6.95132      0.59835         0.006748     -0.003866     -0.017739
      2.23851      3.55307      0.58709        -0.013790     -0.009438      0.004603
      3.78088     12.53050      3.27365         0.030460     -0.012109      0.008033
      5.22120      3.79441      2.93892         0.006985      0.000987     -0.004998
      8.96495     11.84586      1.07626         0.002181     -0.006402     -0.002392
     11.48579      8.34031      8.64678        -0.001694      0.000602     -0.003757
      1.30075      3.29112      4.18517        -0.012381      0.003854     -0.000757
     11.56674      5.03110      7.47161         0.005666      0.002899      0.004885
      7.37504     11.00230     11.63987         0.000020     -0.001571     -0.002393
      8.92121      7.74268     13.90789        -0.003875      0.005614      0.015657
      6.15764      7.81630      6.54164         0.002909      0.007060      0.000165
      7.66820      4.41746      9.08521         0.011116     -0.011249      0.004204
      4.56824      4.24235      6.90142        -0.012587      0.002714      0.009532
      4.21832      6.33965     10.04142         0.002821     -0.001225      0.001842
      8.35375      4.85033      5.32672         0.007760     -0.003942     -0.017284
      6.89770     13.65343      5.29297        -0.011588     -0.000705      0.011741
      8.37681     10.43151      8.02900         0.018714     -0.006456      0.012158
      9.88810     13.92043      7.67869         0.004739      0.002603     -0.003569
      3.07825      9.76984      5.77404        -0.006984      0.003384      0.004037
      5.58559      6.25347     13.39475        -0.001472      0.001156     -0.006309
      2.78180     13.09302      6.91028        -0.001536     -0.000427     -0.003824
      5.71464     15.14490     12.19740         0.007600      0.003785      0.005290
      8.60372      2.95933      2.18069         0.005870     -0.011201      0.002263
     10.21454     11.95008      4.44760        -0.005175      0.002643      0.002046
      5.19996      8.84070     11.79885         0.000777      0.002194      0.000159
      8.05076     17.17287     11.97521         0.002378     -0.005282     -0.004919
     11.11010     10.93571      7.06698         0.001053      0.000580     -0.000682
      3.39470      7.06251      7.24086         0.006058     -0.006960      0.001714
      6.49665     13.00401      2.33107        -0.035148     -0.011044     -0.018075
      9.29856      9.12648      2.50755         0.010326      0.001099     -0.002328
      5.80997     11.22689      6.99521        -0.000886      0.004619     -0.023288
      4.09331      8.74060      2.84154         0.002564     -0.000599      0.005976
     10.40439      9.14329     11.74338        -0.000072      0.003192     -0.020197
      8.68885      6.64319      7.56553         0.006076      0.001446      0.002020
      1.12091      1.12595      2.28200        -0.007145      0.002987     -0.014889
     13.34611     16.77269     12.31648         0.003522      0.000432      0.006967
 -----------------------------------------------------------------------------------
    total drift:                               -0.016337      0.001493     -0.006761
